# More states and competing phases in DFT: Ba3Sr2PbSe6O18

DFT here is VASP in r²SCAN+rVV10.

BaSeO4, as DFT relaxed it:
Pnma; a 9.010, b 5.637, c 7.334, α 90.0, β 90.0, γ 90.0
Ba 4c 0.681 0.250 0.341
Se 4c 0.566 0.250 0.815
O 8d 0.418 0.513 0.318
O 4c 0.903 0.250 0.587
O 4c 0.206 0.250 0.540
Ba has 10 O at 2.69–3.12 Å; Se has 4 O at 1.64–1.66 Å.

The relaxation of BaSeO4 on the coarser k-mesh, printed by the script:
step   energy/eV  volume/Å³  force/(eV/Å)  pressure/GPa  cycles
   1   -304.5142    380.927        0.1241        -0.702       8
   2  -304.54548    373.357        0.1278         0.352      10
   3   -304.5625    372.026        0.0541        -0.071      10
   4  -304.56322    372.512         0.007        -0.039      12

VASP's OSZICAR for BaSeO4, on the final 4×3×3 k-mesh:
       N       E                     dE             d eps       ncg     rms          rms(c)
DAV:   1    -0.304557389125E+03   -0.30456E+03   -0.40992E+00  3720   0.161E+01    0.165E+00
DAV:   2    -0.304567815912E+03   -0.10427E-01   -0.33671E-01  4432   0.347E+00    0.106E+00
DAV:   3    -0.304563596384E+03    0.42195E-02   -0.34019E-02  4064   0.864E-01    0.285E-01
DAV:   4    -0.304563955421E+03   -0.35904E-03   -0.56895E-03  4352   0.478E-01    0.126E-01
DAV:   5    -0.304564053387E+03   -0.97966E-04   -0.58113E-04  4368   0.144E-01    0.674E-02
DAV:   6    -0.304564137640E+03   -0.84253E-04   -0.97174E-05  4288   0.564E-02    0.132E-02
DAV:   7    -0.304564143500E+03   -0.58608E-05   -0.46869E-06  2496   0.312E-02
   1 F= -.30456414E+03 E0= -.30456414E+03  d E =-.869680E-30

BaSeO3, as DFT relaxed it:
P21/m; a 4.688, b 5.627, c 6.776, α 90.0, β 106.8, γ 90.0
Ba 2e 0.342 0.750 0.708
Se 2e 0.932 0.250 0.840
O 4f 0.178 0.985 0.322
O 2e 0.692 0.750 0.121
Ba has 9 O at 2.76–3.06 Å; Se has 3 O at 1.70–1.71 Å.

The relaxation of BaSeO3 on the coarser k-mesh, printed by the script:
step   energy/eV  volume/Å³  force/(eV/Å)  pressure/GPa  cycles
   1  -138.81237    174.856        0.0666        -0.788       8
   2  -138.82493    171.378        0.0679         0.143       9
   3  -138.82684    171.151        0.0089         0.019      10

VASP's OSZICAR for BaSeO3, on the final 5×4×4 k-mesh:
       N       E                     dE             d eps       ncg     rms          rms(c)
DAV:   1    -0.138887655779E+03   -0.13889E+03   -0.27741E+00  4856   0.196E+01    0.197E+00
DAV:   2    -0.138828167714E+03    0.59488E-01   -0.24208E-01  5904   0.640E+00    0.734E-01
DAV:   3    -0.138828961170E+03   -0.79346E-03   -0.40003E-02  4944   0.132E+00    0.392E-01
DAV:   4    -0.138828215352E+03    0.74582E-03   -0.11086E-02  5976   0.992E-01    0.187E-01
DAV:   5    -0.138827770950E+03    0.44440E-03   -0.22244E-03  5088   0.526E-01    0.739E-02
DAV:   6    -0.138827818740E+03   -0.47789E-04   -0.64974E-04  5736   0.182E-01    0.454E-02
DAV:   7    -0.138827834367E+03   -0.15627E-04   -0.10883E-04  5248   0.121E-01    0.152E-02
DAV:   8    -0.138827828926E+03    0.54409E-05   -0.12386E-05  4136   0.556E-02    0.416E-03
DAV:   9    -0.138827827970E+03    0.95586E-06   -0.35058E-06  3056   0.196E-02
   1 F= -.13882783E+03 E0= -.13882783E+03  d E =-.379288E-20

SrSeO4, as DFT relaxed it:
P21/c; a 6.836, b 7.315, c 8.633, α 90.0, β 127.2, γ 90.0
Sr 4e 0.175 0.657 0.278
Se 4e 0.689 0.666 0.306
O 4e 0.405 0.716 0.122
O 4e 0.671 0.612 0.483
O 4e 0.806 0.996 0.752
O 4e 0.884 0.661 0.885
Sr has 9 O at 2.55–2.97 Å; Se has 4 O at 1.64–1.66 Å.

The relaxation of SrSeO4 on the coarser k-mesh, printed by the script:
step   energy/eV  volume/Å³  force/(eV/Å)  pressure/GPa  cycles
   1  -272.83944    349.763        0.1483        -0.599      10
   2  -272.85767    342.813        0.1539         0.653      10
   3  -272.86186    343.581        0.0303         0.037      13
   4  -272.86386    344.227        0.0344        -0.234      15
   5   -272.8656    343.726        0.0124         0.019      14

VASP's OSZICAR for SrSeO4, on the final 4×4×3 k-mesh:
       N       E                     dE             d eps       ncg     rms          rms(c)
DAV:   1    -0.272910923985E+03   -0.27291E+03   -0.31270E+00  5826   0.126E+01    0.181E+01
DAV:   2    -0.272865608032E+03    0.45316E-01   -0.27412E-01  6560   0.311E+00    0.999E+00
DAV:   3    -0.272872807572E+03   -0.71995E-02   -0.92215E-02  6562   0.110E+00    0.819E-01
DAV:   4    -0.272870345637E+03    0.24619E-02   -0.28117E-02  6880   0.102E+00    0.113E+00
DAV:   5    -0.272870007194E+03    0.33844E-03   -0.33904E-03  6636   0.357E-01    0.261E-01
DAV:   6    -0.272869996526E+03    0.10668E-04   -0.25300E-04  6776   0.881E-02    0.411E-02
DAV:   7    -0.272869995516E+03    0.10103E-05   -0.21607E-05  4656   0.326E-02
   1 F= -.27287000E+03 E0= -.27287000E+03  d E =-.187752E-22

Pb2SeO5, as DFT relaxed it:
C2/m; a 14.033, b 5.708, c 7.145, α 90.0, β 115.2, γ 90.0
Pb 4i 0.019 0.500 0.266
Pb 4i 0.144 0.000 0.117
Se 4i 0.334 0.500 0.340
O 4g 0.000 0.746 0.000
O 4i 0.211 0.500 0.313
O 8j 0.147 0.766 0.777
O 4i 0.415 0.500 0.589
Pb has 5 O at 2.29–2.79 Å; Se has 4 O at 1.65–1.66 Å.

The relaxation of Pb2SeO5 on the coarser k-mesh, printed by the script:
step   energy/eV  volume/Å³  force/(eV/Å)  pressure/GPa  cycles
   1   -326.6716    265.314        0.1431        -0.826       9
   2  -326.69015    260.042        0.1343        -0.172      11
   3  -326.69404    257.847        0.0682         0.445      11
   4  -326.69738    258.885        0.0059         -0.01      11

VASP's OSZICAR for Pb2SeO5, on the final 5×4×4 k-mesh:
       N       E                     dE             d eps       ncg     rms          rms(c)
DAV:   1    -0.326718489491E+03   -0.32672E+03   -0.29057E+00 10271   0.205E+01    0.167E+00
DAV:   2    -0.326693718371E+03    0.24771E-01   -0.35102E-01 12496   0.755E+00    0.624E-01
DAV:   3    -0.326697865937E+03   -0.41476E-02   -0.48784E-02 12360   0.148E+00    0.380E-01
DAV:   4    -0.326698737102E+03   -0.87117E-03   -0.10844E-02 13552   0.801E-01    0.194E-01
DAV:   5    -0.326698220088E+03    0.51701E-03   -0.16497E-03 11840   0.558E-01    0.426E-02
DAV:   6    -0.326698275942E+03   -0.55854E-04   -0.61556E-04 12384   0.163E-01    0.254E-02
DAV:   7    -0.326698273038E+03    0.29046E-05   -0.27202E-05  9144   0.577E-02
   1 F= -.32669827E+03 E0= -.32669827E+03  d E =-.780407E-22
